# Phonons of F3 in DFT: ZnSb12O19

Calculated with VASP (r²SCAN+rVV10) and phonopy.

## The displacements

| Run | Atom | Displacement (Å) | Energy above the undisplaced cell (meV) | Restoring force over displacement (eV/Å²) | Electronic steps |
| --- | --- | --- | --- | --- | --- |
| 1 | O 1 | 0.0200 −0.0000 0.0000 | 3.34 | 15.376 | 14 |
| 2 | O 1 | 0.0022 0.0199 −0.0000 | −0.00 | 3.369 | 13 |
| 3 | O 1 | 0.0050 0.0071 0.0180 | 0.91 | 12.972 | 13 |
| 4 | O 2 | 0.0200 −0.0000 0.0000 | 2.40 | 15.054 | 13 |
| 5 | O 2 | 0.0022 0.0199 −0.0000 | 1.36 | 3.525 | 14 |
| 6 | O 2 | 0.0050 0.0071 0.0180 | 3.16 | 12.194 | 16 |
| 7 | O 3 | 0.0200 −0.0000 0.0000 | 2.58 | 16.106 | 13 |
| 8 | O 3 | 0.0022 0.0199 −0.0000 | 2.17 | 8.785 | 14 |
| 9 | O 3 | 0.0050 0.0071 0.0180 | 4.26 | 13.069 | 13 |
| 10 | O 4 | 0.0200 −0.0000 0.0000 | −0.45 | 3.230 | 16 |
| 11 | O 4 | 0.0022 0.0199 −0.0000 | 2.57 | 22.822 | 14 |
| 12 | O 4 | 0.0050 0.0071 0.0180 | 0.05 | 10.966 | 14 |
| 13 | O 5 | 0.0200 −0.0000 0.0000 | 3.13 | 15.479 | 14 |
| 14 | O 5 | 0.0022 0.0199 −0.0000 | 0.53 | 3.135 | 14 |
| 15 | O 5 | 0.0050 0.0071 0.0180 | 1.80 | 12.622 | 13 |
| 16 | O 6 | 0.0200 −0.0000 0.0000 | 0.60 | 6.442 | 13 |
| 17 | O 6 | 0.0022 0.0199 −0.0000 | 3.26 | 23.078 | 14 |
| 18 | O 6 | 0.0050 0.0071 0.0180 | 2.00 | 7.262 | 14 |
| 19 | O 7 | 0.0200 −0.0000 0.0000 | 2.05 | 7.426 | 14 |
| 20 | O 7 | 0.0022 0.0199 −0.0000 | 2.90 | 27.025 | 13 |
| 21 | O 7 | 0.0050 0.0071 0.0180 | 1.96 | 6.681 | 14 |
| 22 | O 8 | 0.0200 −0.0000 0.0000 | 3.47 | 19.092 | 16 |
| 23 | O 8 | 0.0022 0.0199 −0.0000 | 0.86 | 4.210 | 15 |
| 24 | O 8 | 0.0050 0.0071 0.0180 | 2.56 | 10.944 | 14 |
| 25 | O 9 | 0.0200 −0.0000 0.0000 | 0.90 | 11.298 | 14 |
| 26 | O 9 | 0.0022 0.0199 −0.0000 | 1.48 | 8.347 | 14 |
| 27 | O 9 | 0.0050 0.0071 0.0180 | 2.56 | 14.959 | 13 |
| 28 | O 10 | 0.0200 −0.0000 0.0000 | 3.35 | 12.974 | 15 |
| 29 | O 10 | 0.0022 0.0199 −0.0000 | 4.88 | 18.748 | 15 |
| 30 | O 10 | 0.0050 0.0071 0.0180 | 3.17 | 16.645 | 14 |
| 31 | O 11 | 0.0200 −0.0000 0.0000 | 4.34 | 14.551 | 14 |
| 32 | O 11 | 0.0022 0.0199 −0.0000 | 0.61 | 4.970 | 14 |
| 33 | O 11 | 0.0050 0.0071 0.0180 | 2.66 | 9.592 | 14 |
| 34 | O 12 | 0.0200 −0.0000 0.0000 | 3.04 | 11.142 | 13 |
| 35 | O 12 | 0.0022 0.0199 −0.0000 | 6.60 | 21.338 | 15 |
| 36 | O 12 | 0.0050 0.0071 0.0180 | 2.60 | 11.438 | 13 |
| 37 | O 13 | 0.0200 −0.0000 0.0000 | 2.09 | 9.691 | 15 |
| 38 | O 13 | 0.0022 0.0199 −0.0000 | 1.43 | 8.569 | 14 |
| 39 | O 13 | 0.0050 0.0071 0.0180 | 2.65 | 15.218 | 14 |
| 40 | O 14 | 0.0200 −0.0000 0.0000 | 2.04 | 13.759 | 14 |
| 41 | O 14 | 0.0022 0.0199 −0.0000 | 1.59 | 6.793 | 14 |
| 42 | O 14 | 0.0050 0.0071 0.0180 | 3.21 | 16.180 | 14 |
| 43 | O 15 | 0.0200 −0.0000 0.0000 | 0.66 | 5.862 | 13 |
| 44 | O 15 | 0.0022 0.0199 −0.0000 | 3.43 | 14.646 | 15 |
| 45 | O 15 | 0.0050 0.0071 0.0180 | 2.11 | 9.844 | 14 |
| 46 | O 16 | 0.0200 −0.0000 0.0000 | 2.43 | 8.626 | 14 |
| 47 | O 16 | 0.0022 0.0199 −0.0000 | 3.84 | 20.193 | 14 |
| 48 | O 16 | 0.0050 0.0071 0.0180 | 0.33 | 2.131 | 13 |
| 49 | O 17 | 0.0200 −0.0000 0.0000 | 2.36 | 15.963 | 14 |
| 50 | O 17 | 0.0022 0.0199 −0.0000 | 0.97 | 5.669 | 13 |
| 51 | O 17 | 0.0050 0.0071 0.0180 | 2.58 | 13.563 | 13 |
| 52 | O 18 | 0.0200 −0.0000 0.0000 | 1.29 | 3.208 | 13 |
| 53 | O 18 | 0.0022 0.0199 −0.0000 | 6.46 | 21.787 | 15 |
| 54 | O 18 | 0.0050 0.0071 0.0180 | 3.66 | 7.777 | 13 |
| 55 | O 19 | 0.0200 −0.0000 0.0000 | 5.04 | 23.923 | 15 |
| 56 | O 19 | 0.0022 0.0199 −0.0000 | 1.45 | 3.511 | 13 |
| 57 | O 19 | 0.0050 0.0071 0.0180 | 1.50 | 10.743 | 14 |
| 58 | O 20 | 0.0200 −0.0000 0.0000 | 6.97 | 22.348 | 14 |
| 59 | O 20 | 0.0022 0.0199 −0.0000 | −0.18 | 3.023 | 13 |
| 60 | O 20 | 0.0050 0.0071 0.0180 | 0.84 | 7.318 | 15 |
| 61 | O 21 | 0.0200 −0.0000 0.0000 | 3.07 | 13.934 | 15 |
| 62 | O 21 | 0.0022 0.0199 −0.0000 | 2.20 | 3.305 | 15 |
| 63 | O 21 | 0.0050 0.0071 0.0180 | 4.62 | 13.362 | 14 |
| 64 | O 22 | 0.0200 −0.0000 0.0000 | 1.80 | 12.743 | 14 |
| 65 | O 22 | 0.0022 0.0199 −0.0000 | 1.80 | 10.584 | 13 |
| 66 | O 22 | 0.0050 0.0071 0.0180 | 2.39 | 11.611 | 15 |
| 67 | O 23 | 0.0200 −0.0000 0.0000 | 0.53 | 3.775 | 15 |
| 68 | O 23 | 0.0022 0.0199 −0.0000 | 3.62 | 21.560 | 13 |
| 69 | O 23 | 0.0050 0.0071 0.0180 | 0.67 | 8.795 | 14 |
| 70 | O 24 | 0.0200 −0.0000 0.0000 | 4.84 | 21.944 | 13 |
| 71 | O 24 | 0.0022 0.0199 −0.0000 | 1.06 | 3.193 | 13 |
| 72 | O 24 | 0.0050 0.0071 0.0180 | 2.55 | 9.855 | 14 |
| 73 | O 25 | 0.0200 −0.0000 0.0000 | 2.29 | 11.634 | 14 |
| 74 | O 25 | 0.0022 0.0199 −0.0000 | 3.74 | 23.986 | 15 |
| 75 | O 25 | 0.0050 0.0071 0.0180 | 3.62 | 14.283 | 14 |
| 76 | O 26 | 0.0200 −0.0000 0.0000 | 0.58 | 3.589 | 14 |
| 77 | O 26 | 0.0022 0.0199 −0.0000 | 4.55 | 23.659 | 14 |
| 78 | O 26 | 0.0050 0.0071 0.0180 | 2.65 | 7.852 | 14 |
| 79 | O 27 | 0.0200 −0.0000 0.0000 | 4.35 | 22.848 | 14 |
| 80 | O 27 | 0.0022 0.0199 −0.0000 | 0.60 | 3.919 | 14 |
| 81 | O 27 | 0.0050 0.0071 0.0180 | 1.60 | 9.422 | 14 |
| 82 | O 28 | 0.0200 −0.0000 0.0000 | 0.27 | 10.482 | 14 |
| 83 | O 28 | 0.0022 0.0199 −0.0000 | 0.78 | 15.753 | 14 |
| 84 | O 28 | 0.0050 0.0071 0.0180 | 1.27 | 10.205 | 15 |
| 85 | O 29 | 0.0200 −0.0000 0.0000 | 3.08 | 10.602 | 13 |
| 86 | O 29 | 0.0022 0.0199 −0.0000 | 5.37 | 23.742 | 14 |
| 87 | O 29 | 0.0050 0.0071 0.0180 | 3.03 | 14.214 | 13 |
| 88 | O 30 | 0.0200 −0.0000 0.0000 | 1.36 | 9.065 | 14 |
| 89 | O 30 | 0.0022 0.0199 −0.0000 | 2.01 | 15.983 | 14 |
| 90 | O 30 | 0.0050 0.0071 0.0180 | 1.47 | 9.246 | 14 |
| 91 | O 31 | 0.0200 −0.0000 0.0000 | 3.39 | 9.770 | 14 |
| 92 | O 31 | 0.0022 0.0199 −0.0000 | 4.70 | 17.594 | 15 |
| 93 | O 31 | 0.0050 0.0071 0.0180 | 3.08 | 13.621 | 14 |
| 94 | O 32 | 0.0200 −0.0000 0.0000 | 2.84 | 15.871 | 14 |
| 95 | O 32 | 0.0022 0.0199 −0.0000 | 0.61 | 9.595 | 15 |
| 96 | O 32 | 0.0050 0.0071 0.0180 | 1.78 | 10.426 | 14 |
| 97 | O 33 | 0.0200 −0.0000 0.0000 | 1.86 | 8.549 | 13 |
| 98 | O 33 | 0.0022 0.0199 −0.0000 | 2.02 | 9.256 | 14 |
| 99 | O 33 | 0.0050 0.0071 0.0180 | 3.72 | 16.806 | 13 |
| 100 | O 34 | 0.0200 −0.0000 0.0000 | 2.31 | 4.795 | 14 |
| 101 | O 34 | 0.0022 0.0199 −0.0000 | 1.71 | 2.738 | 14 |
| 102 | O 34 | 0.0050 0.0071 0.0180 | 6.01 | 19.005 | 14 |
| 103 | O 35 | 0.0200 −0.0000 0.0000 | 1.85 | 5.700 | 14 |
| 104 | O 35 | 0.0022 0.0199 −0.0000 | 3.44 | 14.717 | 14 |
| 105 | O 35 | 0.0050 0.0071 0.0180 | 2.38 | 11.069 | 16 |
| 106 | O 36 | 0.0200 −0.0000 0.0000 | 2.63 | 16.158 | 14 |
| 107 | O 36 | 0.0022 0.0199 −0.0000 | 0.47 | 4.969 | 13 |
| 108 | O 36 | 0.0050 0.0071 0.0180 | 2.65 | 17.492 | 13 |
| 109 | O 37 | 0.0200 −0.0000 0.0000 | 2.16 | 8.535 | 14 |
| 110 | O 37 | 0.0022 0.0199 −0.0000 | 8.43 | 24.743 | 13 |
| 111 | O 37 | 0.0050 0.0071 0.0180 | 2.82 | 7.920 | 14 |
| 112 | O 38 | 0.0200 −0.0000 0.0000 | 4.46 | 18.191 | 14 |
| 113 | O 38 | 0.0022 0.0199 −0.0000 | 1.63 | 6.928 | 15 |
| 114 | O 38 | 0.0050 0.0071 0.0180 | 1.81 | 9.529 | 14 |
| 115 | Zn 39 | 0.0200 −0.0000 0.0000 | 1.99 | 8.928 | 13 |
| 116 | Zn 39 | 0.0022 0.0199 −0.0000 | 2.39 | 11.478 | 14 |
| 117 | Zn 39 | 0.0050 0.0071 0.0180 | 1.79 | 8.538 | 13 |
| 118 | Zn 40 | 0.0200 −0.0000 0.0000 | 2.16 | 11.333 | 14 |
| 119 | Zn 40 | 0.0022 0.0199 −0.0000 | 2.73 | 14.024 | 14 |
| 120 | Zn 40 | 0.0050 0.0071 0.0180 | 1.58 | 6.462 | 16 |
| 121 | Sb 41 | 0.0200 −0.0000 0.0000 | 1.37 | 12.731 | 14 |
| 122 | Sb 41 | 0.0022 0.0199 −0.0000 | 7.63 | 19.335 | 14 |
| 123 | Sb 41 | 0.0050 0.0071 0.0180 | 4.20 | 19.672 | 14 |
| 124 | Sb 42 | 0.0200 −0.0000 0.0000 | 3.33 | 19.834 | 13 |
| 125 | Sb 42 | 0.0022 0.0199 −0.0000 | 5.32 | 19.194 | 14 |
| 126 | Sb 42 | 0.0050 0.0071 0.0180 | 0.28 | 14.201 | 13 |
| 127 | Sb 43 | 0.0200 −0.0000 0.0000 | 3.67 | 17.278 | 15 |
| 128 | Sb 43 | 0.0022 0.0199 −0.0000 | 3.03 | 17.121 | 14 |
| 129 | Sb 43 | 0.0050 0.0071 0.0180 | 4.53 | 19.614 | 14 |
| 130 | Sb 44 | 0.0200 −0.0000 0.0000 | 2.90 | 14.765 | 14 |
| 131 | Sb 44 | 0.0022 0.0199 −0.0000 | 3.13 | 25.444 | 14 |
| 132 | Sb 44 | 0.0050 0.0071 0.0180 | 4.95 | 18.677 | 14 |
| 133 | Sb 45 | 0.0200 −0.0000 0.0000 | 4.76 | 22.066 | 14 |
| 134 | Sb 45 | 0.0022 0.0199 −0.0000 | 3.40 | 23.662 | 13 |
| 135 | Sb 45 | 0.0050 0.0071 0.0180 | 2.93 | 16.855 | 13 |
| 136 | Sb 46 | 0.0200 −0.0000 0.0000 | 4.99 | 16.465 | 14 |
| 137 | Sb 46 | 0.0022 0.0199 −0.0000 | 4.82 | 22.243 | 14 |
| 138 | Sb 46 | 0.0050 0.0071 0.0180 | 1.71 | 15.191 | 15 |
| 139 | Sb 47 | 0.0200 −0.0000 0.0000 | 3.30 | 18.016 | 14 |
| 140 | Sb 47 | 0.0022 0.0199 −0.0000 | 1.63 | 10.226 | 13 |
| 141 | Sb 47 | 0.0050 0.0071 0.0180 | 3.30 | 19.346 | 14 |
| 142 | Sb 48 | 0.0200 −0.0000 0.0000 | 3.07 | 16.153 | 14 |
| 143 | Sb 48 | 0.0022 0.0199 −0.0000 | 4.80 | 22.931 | 15 |
| 144 | Sb 48 | 0.0050 0.0071 0.0180 | 3.86 | 19.423 | 15 |
| 145 | Sb 49 | 0.0200 −0.0000 0.0000 | 2.15 | 18.288 | 14 |
| 146 | Sb 49 | 0.0022 0.0199 −0.0000 | 3.52 | 21.370 | 13 |
| 147 | Sb 49 | 0.0050 0.0071 0.0180 | 3.77 | 14.453 | 13 |
| 148 | Sb 50 | 0.0200 −0.0000 0.0000 | 3.57 | 17.957 | 14 |
| 149 | Sb 50 | 0.0022 0.0199 −0.0000 | 1.17 | 14.937 | 15 |
| 150 | Sb 50 | 0.0050 0.0071 0.0180 | 3.10 | 20.615 | 13 |
| 151 | Sb 51 | 0.0200 −0.0000 0.0000 | 3.55 | 14.855 | 13 |
| 152 | Sb 51 | 0.0022 0.0199 −0.0000 | 3.97 | 21.187 | 14 |
| 153 | Sb 51 | 0.0050 0.0071 0.0180 | 4.21 | 16.969 | 15 |
| 154 | Sb 52 | 0.0200 −0.0000 0.0000 | 3.21 | 15.428 | 14 |
| 155 | Sb 52 | 0.0022 0.0199 −0.0000 | 5.25 | 19.704 | 13 |
| 156 | Sb 52 | 0.0050 0.0071 0.0180 | 2.20 | 15.283 | 15 |
| 157 | Sb 53 | 0.0200 −0.0000 0.0000 | 3.69 | 22.036 | 14 |
| 158 | Sb 53 | 0.0022 0.0199 −0.0000 | 3.56 | 14.746 | 14 |
| 159 | Sb 53 | 0.0050 0.0071 0.0180 | 2.29 | 17.858 | 14 |
| 160 | Sb 54 | 0.0200 −0.0000 0.0000 | 3.31 | 17.836 | 14 |
| 161 | Sb 54 | 0.0022 0.0199 −0.0000 | 2.77 | 14.472 | 14 |
| 162 | Sb 54 | 0.0050 0.0071 0.0180 | 2.61 | 13.982 | 14 |
| 163 | Sb 55 | 0.0200 −0.0000 0.0000 | 2.76 | 13.726 | 13 |
| 164 | Sb 55 | 0.0022 0.0199 −0.0000 | 3.67 | 22.871 | 14 |
| 165 | Sb 55 | 0.0050 0.0071 0.0180 | 4.10 | 19.326 | 13 |
| 166 | Sb 56 | 0.0200 −0.0000 0.0000 | 4.82 | 21.820 | 13 |
| 167 | Sb 56 | 0.0022 0.0199 −0.0000 | 4.52 | 20.759 | 14 |
| 168 | Sb 56 | 0.0050 0.0071 0.0180 | 3.68 | 19.692 | 14 |
| 169 | Sb 57 | 0.0200 −0.0000 0.0000 | 5.35 | 14.240 | 14 |
| 170 | Sb 57 | 0.0022 0.0199 −0.0000 | 4.33 | 21.807 | 13 |
| 171 | Sb 57 | 0.0050 0.0071 0.0180 | 1.95 | 14.838 | 14 |
| 172 | Sb 58 | 0.0200 −0.0000 0.0000 | 2.30 | 14.909 | 14 |
| 173 | Sb 58 | 0.0022 0.0199 −0.0000 | 3.71 | 15.821 | 13 |
| 174 | Sb 58 | 0.0050 0.0071 0.0180 | 3.26 | 17.811 | 14 |
| 175 | Sb 59 | 0.0200 −0.0000 0.0000 | 1.87 | 16.006 | 14 |
| 176 | Sb 59 | 0.0022 0.0199 −0.0000 | 5.00 | 22.435 | 15 |
| 177 | Sb 59 | 0.0050 0.0071 0.0180 | 3.00 | 14.913 | 13 |
| 178 | Sb 60 | 0.0200 −0.0000 0.0000 | 5.03 | 18.925 | 14 |
| 179 | Sb 60 | 0.0022 0.0199 −0.0000 | 4.40 | 17.955 | 14 |
| 180 | Sb 60 | 0.0050 0.0071 0.0180 | 4.65 | 18.055 | 13 |
| 181 | Sb 61 | 0.0200 −0.0000 0.0000 | −0.13 | 18.698 | 13 |
| 182 | Sb 61 | 0.0022 0.0199 −0.0000 | 1.42 | 22.997 | 14 |
| 183 | Sb 61 | 0.0050 0.0071 0.0180 | 4.81 | 23.812 | 13 |
| 184 | Sb 62 | 0.0200 −0.0000 0.0000 | 3.10 | 17.349 | 14 |
| 185 | Sb 62 | 0.0022 0.0199 −0.0000 | 3.65 | 15.891 | 13 |
| 186 | Sb 62 | 0.0050 0.0071 0.0180 | 2.08 | 15.318 | 13 |
| 187 | Sb 63 | 0.0200 −0.0000 0.0000 | 3.61 | 16.623 | 13 |
| 188 | Sb 63 | 0.0022 0.0199 −0.0000 | 2.59 | 18.493 | 14 |
| 189 | Sb 63 | 0.0050 0.0071 0.0180 | 3.16 | 15.467 | 13 |
| 190 | Sb 64 | 0.0200 −0.0000 0.0000 | 4.45 | 21.405 | 13 |
| 191 | Sb 64 | 0.0022 0.0199 −0.0000 | 4.90 | 21.139 | 15 |
| 192 | Sb 64 | 0.0050 0.0071 0.0180 | 2.51 | 13.087 | 15 |
| 193 | O 1 | −0.0200 0.0000 −0.0000 | 2.76 | 15.138 | 13 |
| 194 | O 1 | −0.0022 −0.0199 0.0000 | 1.34 | 3.333 | 13 |
| 195 | O 1 | −0.0050 −0.0071 −0.0180 | 4.28 | 13.031 | 14 |
| 196 | O 2 | −0.0200 0.0000 −0.0000 | 3.70 | 15.443 | 14 |
| 197 | O 2 | −0.0022 −0.0199 0.0000 | 0.04 | 3.502 | 13 |
| 198 | O 2 | −0.0050 −0.0071 −0.0180 | 1.78 | 12.521 | 14 |
| 199 | O 3 | −0.0200 0.0000 −0.0000 | 3.71 | 15.349 | 14 |
| 200 | O 3 | −0.0022 −0.0199 0.0000 | 1.32 | 8.660 | 14 |
| 201 | O 3 | −0.0050 −0.0071 −0.0180 | 0.92 | 12.841 | 13 |
| 202 | O 4 | −0.0200 0.0000 −0.0000 | 1.74 | 3.248 | 13 |
| 203 | O 4 | −0.0022 −0.0199 0.0000 | 6.49 | 22.516 | 14 |
| 204 | O 4 | −0.0050 −0.0071 −0.0180 | 4.26 | 10.591 | 14 |
| 205 | O 5 | −0.0200 0.0000 −0.0000 | 2.87 | 14.537 | 14 |
| 206 | O 5 | −0.0022 −0.0199 0.0000 | 0.74 | 3.228 | 14 |
| 207 | O 5 | −0.0050 −0.0071 −0.0180 | 3.15 | 12.102 | 14 |
| 208 | O 6 | −0.0200 0.0000 −0.0000 | 1.98 | 6.480 | 13 |
| 209 | O 6 | −0.0022 −0.0199 0.0000 | 5.74 | 21.933 | 15 |
| 210 | O 6 | −0.0050 −0.0071 −0.0180 | 0.92 | 7.339 | 13 |
| 211 | O 7 | −0.0200 0.0000 −0.0000 | 0.93 | 7.454 | 14 |
| 212 | O 7 | −0.0022 −0.0199 0.0000 | 7.72 | 26.111 | 14 |
| 213 | O 7 | −0.0050 −0.0071 −0.0180 | 0.72 | 6.749 | 13 |
| 214 | O 8 | −0.0200 0.0000 −0.0000 | 4.07 | 18.643 | 14 |
| 215 | O 8 | −0.0022 −0.0199 0.0000 | 0.85 | 4.349 | 13 |
| 216 | O 8 | −0.0050 −0.0071 −0.0180 | 1.77 | 10.697 | 13 |
| 217 | O 9 | −0.0200 0.0000 −0.0000 | 3.63 | 11.311 | 14 |
| 218 | O 9 | −0.0022 −0.0199 0.0000 | 1.87 | 8.427 | 14 |
| 219 | O 9 | −0.0050 −0.0071 −0.0180 | 3.63 | 16.019 | 14 |
| 220 | O 10 | −0.0200 0.0000 −0.0000 | 1.78 | 12.690 | 15 |
| 221 | O 10 | −0.0022 −0.0199 0.0000 | 2.75 | 19.480 | 13 |
| 222 | O 10 | −0.0050 −0.0071 −0.0180 | 3.49 | 16.661 | 14 |
| 223 | O 11 | −0.0200 0.0000 −0.0000 | 1.57 | 14.976 | 14 |
| 224 | O 11 | −0.0022 −0.0199 0.0000 | 1.35 | 4.851 | 13 |
| 225 | O 11 | −0.0050 −0.0071 −0.0180 | 1.18 | 9.608 | 15 |
| 226 | O 12 | −0.0200 0.0000 −0.0000 | 1.32 | 10.684 | 13 |
| 227 | O 12 | −0.0022 −0.0199 0.0000 | 2.22 | 22.814 | 13 |
| 228 | O 12 | −0.0050 −0.0071 −0.0180 | 1.86 | 10.892 | 15 |
| 229 | O 13 | −0.0200 0.0000 −0.0000 | 1.83 | 9.876 | 14 |
| 230 | O 13 | −0.0022 −0.0199 0.0000 | 2.09 | 9.036 | 15 |
| 231 | O 13 | −0.0050 −0.0071 −0.0180 | 3.44 | 15.222 | 14 |
| 232 | O 14 | −0.0200 0.0000 −0.0000 | 3.32 | 13.031 | 16 |
| 233 | O 14 | −0.0022 −0.0199 0.0000 | 1.09 | 6.622 | 15 |
| 234 | O 14 | −0.0050 −0.0071 −0.0180 | 3.03 | 15.032 | 14 |
| 235 | O 15 | −0.0200 0.0000 −0.0000 | 1.67 | 5.788 | 14 |
| 236 | O 15 | −0.0022 −0.0199 0.0000 | 2.23 | 13.675 | 14 |
| 237 | O 15 | −0.0050 −0.0071 −0.0180 | 1.77 | 9.604 | 14 |
| 238 | O 16 | −0.0200 0.0000 −0.0000 | 1.01 | 8.522 | 13 |
| 239 | O 16 | −0.0022 −0.0199 0.0000 | 4.27 | 20.343 | 13 |
| 240 | O 16 | −0.0050 −0.0071 −0.0180 | 0.50 | 2.084 | 15 |
| 241 | O 17 | −0.0200 0.0000 −0.0000 | 3.97 | 15.717 | 14 |
| 242 | O 17 | −0.0022 −0.0199 0.0000 | 1.32 | 5.807 | 14 |
| 243 | O 17 | −0.0050 −0.0071 −0.0180 | 2.74 | 13.053 | 14 |
| 244 | O 18 | −0.0200 0.0000 −0.0000 | −0.01 | 3.189 | 14 |
| 245 | O 18 | −0.0022 −0.0199 0.0000 | 2.24 | 21.773 | 15 |
| 246 | O 18 | −0.0050 −0.0071 −0.0180 | −0.53 | 7.903 | 14 |
| 247 | O 19 | −0.0200 0.0000 −0.0000 | 4.59 | 24.253 | 15 |
| 248 | O 19 | −0.0022 −0.0199 0.0000 | −0.04 | 3.543 | 13 |
| 249 | O 19 | −0.0050 −0.0071 −0.0180 | 2.74 | 10.434 | 14 |
| 250 | O 20 | −0.0200 0.0000 −0.0000 | 2.09 | 23.007 | 14 |
| 251 | O 20 | −0.0022 −0.0199 0.0000 | 1.38 | 3.028 | 16 |
| 252 | O 20 | −0.0050 −0.0071 −0.0180 | 2.02 | 6.990 | 13 |
| 253 | O 21 | −0.0200 0.0000 −0.0000 | 2.56 | 14.208 | 14 |
| 254 | O 21 | −0.0022 −0.0199 0.0000 | −0.88 | 3.307 | 14 |
| 255 | O 21 | −0.0050 −0.0071 −0.0180 | 0.76 | 13.550 | 14 |
| 256 | O 22 | −0.0200 0.0000 −0.0000 | 3.21 | 12.353 | 13 |
| 257 | O 22 | −0.0022 −0.0199 0.0000 | 2.34 | 10.133 | 14 |
| 258 | O 22 | −0.0050 −0.0071 −0.0180 | 2.27 | 11.705 | 14 |
| 259 | O 23 | −0.0200 0.0000 −0.0000 | 0.96 | 3.705 | 14 |
| 260 | O 23 | −0.0022 −0.0199 0.0000 | 4.81 | 20.614 | 14 |
| 261 | O 23 | −0.0050 −0.0071 −0.0180 | 2.82 | 8.629 | 14 |
| 262 | O 24 | −0.0200 0.0000 −0.0000 | 3.74 | 21.061 | 14 |
| 263 | O 24 | −0.0022 −0.0199 0.0000 | 0.23 | 3.284 | 13 |
| 264 | O 24 | −0.0050 −0.0071 −0.0180 | 1.37 | 9.796 | 14 |
| 265 | O 25 | −0.0200 0.0000 −0.0000 | 2.47 | 12.204 | 14 |
| 266 | O 25 | −0.0022 −0.0199 0.0000 | 5.52 | 22.359 | 14 |
| 267 | O 25 | −0.0050 −0.0071 −0.0180 | 2.16 | 14.650 | 14 |
| 268 | O 26 | −0.0200 0.0000 −0.0000 | 0.86 | 3.636 | 14 |
| 269 | O 26 | −0.0022 −0.0199 0.0000 | 4.76 | 22.994 | 14 |
| 270 | O 26 | −0.0050 −0.0071 −0.0180 | 0.50 | 7.916 | 15 |
| 271 | O 27 | −0.0200 0.0000 −0.0000 | 4.52 | 21.505 | 15 |
| 272 | O 27 | −0.0022 −0.0199 0.0000 | 0.98 | 3.978 | 15 |
| 273 | O 27 | −0.0050 −0.0071 −0.0180 | 2.17 | 9.369 | 14 |
| 274 | O 28 | −0.0200 0.0000 −0.0000 | 3.89 | 10.298 | 14 |
| 275 | O 28 | −0.0022 −0.0199 0.0000 | 5.38 | 15.080 | 14 |
| 276 | O 28 | −0.0050 −0.0071 −0.0180 | 2.77 | 10.058 | 13 |
| 277 | O 29 | −0.0200 0.0000 −0.0000 | 1.09 | 10.298 | 15 |
| 278 | O 29 | −0.0022 −0.0199 0.0000 | 4.25 | 24.458 | 14 |
| 279 | O 29 | −0.0050 −0.0071 −0.0180 | 2.68 | 14.296 | 14 |
| 280 | O 30 | −0.0200 0.0000 −0.0000 | 2.24 | 8.927 | 14 |
| 281 | O 30 | −0.0022 −0.0199 0.0000 | 4.12 | 14.729 | 14 |
| 282 | O 30 | −0.0050 −0.0071 −0.0180 | 2.21 | 9.116 | 14 |
| 283 | O 31 | −0.0200 0.0000 −0.0000 | 0.53 | 9.795 | 15 |
| 284 | O 31 | −0.0022 −0.0199 0.0000 | 2.56 | 18.693 | 14 |
| 285 | O 31 | −0.0050 −0.0071 −0.0180 | 2.32 | 13.336 | 14 |
| 286 | O 32 | −0.0200 0.0000 −0.0000 | 3.56 | 16.182 | 15 |
| 287 | O 32 | −0.0022 −0.0199 0.0000 | 3.16 | 9.301 | 14 |
| 288 | O 32 | −0.0050 −0.0071 −0.0180 | 2.35 | 10.230 | 14 |
| 289 | O 33 | −0.0200 0.0000 −0.0000 | 1.55 | 8.515 | 14 |
| 290 | O 33 | −0.0022 −0.0199 0.0000 | 1.60 | 8.897 | 13 |
| 291 | O 33 | −0.0050 −0.0071 −0.0180 | 3.04 | 17.025 | 15 |
| 292 | O 34 | −0.0200 0.0000 −0.0000 | −0.41 | 4.717 | 14 |
| 293 | O 34 | −0.0022 −0.0199 0.0000 | −0.62 | 2.753 | 13 |
| 294 | O 34 | −0.0050 −0.0071 −0.0180 | 1.73 | 19.727 | 14 |
| 295 | O 35 | −0.0200 0.0000 −0.0000 | 0.45 | 5.784 | 15 |
| 296 | O 35 | −0.0022 −0.0199 0.0000 | 2.63 | 15.628 | 13 |
| 297 | O 35 | −0.0050 −0.0071 −0.0180 | 2.07 | 11.211 | 14 |
| 298 | O 36 | −0.0200 0.0000 −0.0000 | 3.84 | 16.197 | 15 |
| 299 | O 36 | −0.0022 −0.0199 0.0000 | 1.55 | 5.088 | 14 |
| 300 | O 36 | −0.0050 −0.0071 −0.0180 | 4.17 | 16.669 | 14 |
| 301 | O 37 | −0.0200 0.0000 −0.0000 | 1.29 | 8.686 | 14 |
| 302 | O 37 | −0.0022 −0.0199 0.0000 | 1.73 | 26.075 | 14 |
| 303 | O 37 | −0.0050 −0.0071 −0.0180 | 0.32 | 7.769 | 16 |
| 304 | O 38 | −0.0200 0.0000 −0.0000 | 2.95 | 18.886 | 13 |
| 305 | O 38 | −0.0022 −0.0199 0.0000 | 1.16 | 7.043 | 14 |
| 306 | O 38 | −0.0050 −0.0071 −0.0180 | 2.01 | 9.571 | 15 |
| 307 | Zn 39 | −0.0200 0.0000 −0.0000 | 1.79 | 10.275 | 14 |
| 308 | Zn 39 | −0.0022 −0.0199 0.0000 | 2.31 | 11.690 | 15 |
| 309 | Zn 39 | −0.0050 −0.0071 −0.0180 | 1.48 | 7.211 | 13 |
| 310 | Zn 40 | −0.0200 0.0000 −0.0000 | 2.18 | 10.786 | 14 |
| 311 | Zn 40 | −0.0022 −0.0199 0.0000 | 2.84 | 13.649 | 14 |
| 312 | Zn 40 | −0.0050 −0.0071 −0.0180 | 1.25 | 7.540 | 14 |
| 313 | Sb 41 | −0.0200 0.0000 −0.0000 | 3.94 | 13.908 | 13 |
| 314 | Sb 41 | −0.0022 −0.0199 0.0000 | 0.48 | 21.322 | 13 |
| 315 | Sb 41 | −0.0050 −0.0071 −0.0180 | 3.90 | 20.967 | 14 |
| 316 | Sb 42 | −0.0200 0.0000 −0.0000 | 4.42 | 18.961 | 14 |
| 317 | Sb 42 | −0.0022 −0.0199 0.0000 | 2.63 | 20.524 | 13 |
| 318 | Sb 42 | −0.0050 −0.0071 −0.0180 | 5.41 | 14.318 | 13 |
| 319 | Sb 43 | −0.0200 0.0000 −0.0000 | 3.31 | 17.607 | 14 |
| 320 | Sb 43 | −0.0022 −0.0199 0.0000 | 3.70 | 16.473 | 13 |
| 321 | Sb 43 | −0.0050 −0.0071 −0.0180 | 3.55 | 20.725 | 14 |
| 322 | Sb 44 | −0.0200 0.0000 −0.0000 | 3.18 | 15.604 | 14 |
| 323 | Sb 44 | −0.0022 −0.0199 0.0000 | 6.62 | 23.536 | 14 |
| 324 | Sb 44 | −0.0050 −0.0071 −0.0180 | 2.36 | 17.959 | 14 |
| 325 | Sb 45 | −0.0200 0.0000 −0.0000 | 4.31 | 23.357 | 15 |
| 326 | Sb 45 | −0.0022 −0.0199 0.0000 | 5.86 | 22.617 | 14 |
| 327 | Sb 45 | −0.0050 −0.0071 −0.0180 | 3.93 | 17.508 | 13 |
| 328 | Sb 46 | −0.0200 0.0000 −0.0000 | 1.77 | 17.376 | 13 |
| 329 | Sb 46 | −0.0022 −0.0199 0.0000 | 4.41 | 23.895 | 13 |
| 330 | Sb 46 | −0.0050 −0.0071 −0.0180 | 4.41 | 15.454 | 13 |
| 331 | Sb 47 | −0.0200 0.0000 −0.0000 | 3.90 | 17.937 | 14 |
| 332 | Sb 47 | −0.0022 −0.0199 0.0000 | 2.35 | 9.737 | 14 |
| 333 | Sb 47 | −0.0050 −0.0071 −0.0180 | 4.66 | 20.476 | 13 |
| 334 | Sb 48 | −0.0200 0.0000 −0.0000 | 3.24 | 15.317 | 14 |
| 335 | Sb 48 | −0.0022 −0.0199 0.0000 | 4.78 | 25.033 | 14 |
| 336 | Sb 48 | −0.0050 −0.0071 −0.0180 | 4.10 | 20.395 | 13 |
| 337 | Sb 49 | −0.0200 0.0000 −0.0000 | 4.94 | 17.220 | 15 |
| 338 | Sb 49 | −0.0022 −0.0199 0.0000 | 4.78 | 20.200 | 13 |
| 339 | Sb 49 | −0.0050 −0.0071 −0.0180 | 2.00 | 14.402 | 14 |
| 340 | Sb 50 | −0.0200 0.0000 −0.0000 | 3.74 | 18.561 | 14 |
| 341 | Sb 50 | −0.0022 −0.0199 0.0000 | 5.03 | 16.074 | 13 |
| 342 | Sb 50 | −0.0050 −0.0071 −0.0180 | 4.87 | 19.270 | 14 |
| 343 | Sb 51 | −0.0200 0.0000 −0.0000 | 2.49 | 15.476 | 14 |
| 344 | Sb 51 | −0.0022 −0.0199 0.0000 | 4.21 | 19.718 | 14 |
| 345 | Sb 51 | −0.0050 −0.0071 −0.0180 | 2.47 | 16.403 | 13 |
| 346 | Sb 52 | −0.0200 0.0000 −0.0000 | 3.25 | 17.017 | 13 |
| 347 | Sb 52 | −0.0022 −0.0199 0.0000 | 2.92 | 21.169 | 13 |
| 348 | Sb 52 | −0.0050 −0.0071 −0.0180 | 4.03 | 15.979 | 13 |
| 349 | Sb 53 | −0.0200 0.0000 −0.0000 | 4.95 | 21.176 | 13 |
| 350 | Sb 53 | −0.0022 −0.0199 0.0000 | 2.43 | 15.270 | 13 |
| 351 | Sb 53 | −0.0050 −0.0071 −0.0180 | 4.83 | 17.806 | 13 |
| 352 | Sb 54 | −0.0200 0.0000 −0.0000 | 3.66 | 17.012 | 14 |
| 353 | Sb 54 | −0.0022 −0.0199 0.0000 | 2.88 | 13.779 | 13 |
| 354 | Sb 54 | −0.0050 −0.0071 −0.0180 | 3.11 | 14.657 | 15 |
| 355 | Sb 55 | −0.0200 0.0000 −0.0000 | 2.86 | 14.487 | 15 |
| 356 | Sb 55 | −0.0022 −0.0199 0.0000 | 5.13 | 21.197 | 14 |
| 357 | Sb 55 | −0.0050 −0.0071 −0.0180 | 3.47 | 18.496 | 13 |
| 358 | Sb 56 | −0.0200 0.0000 −0.0000 | 4.15 | 22.831 | 14 |
| 359 | Sb 56 | −0.0022 −0.0199 0.0000 | 3.71 | 20.367 | 15 |
| 360 | Sb 56 | −0.0050 −0.0071 −0.0180 | 4.38 | 20.779 | 14 |
| 361 | Sb 57 | −0.0200 0.0000 −0.0000 | 0.50 | 15.062 | 13 |
| 362 | Sb 57 | −0.0022 −0.0199 0.0000 | 4.65 | 23.324 | 14 |
| 363 | Sb 57 | −0.0050 −0.0071 −0.0180 | 3.97 | 14.817 | 13 |
| 364 | Sb 58 | −0.0200 0.0000 −0.0000 | 3.60 | 14.532 | 13 |
| 365 | Sb 58 | −0.0022 −0.0199 0.0000 | 2.88 | 17.245 | 14 |
| 366 | Sb 58 | −0.0050 −0.0071 −0.0180 | 4.03 | 18.433 | 14 |
| 367 | Sb 59 | −0.0200 0.0000 −0.0000 | 4.35 | 15.162 | 14 |
| 368 | Sb 59 | −0.0022 −0.0199 0.0000 | 4.33 | 24.206 | 15 |
| 369 | Sb 59 | −0.0050 −0.0071 −0.0180 | 3.08 | 15.411 | 15 |
| 370 | Sb 60 | −0.0200 0.0000 −0.0000 | 2.90 | 20.761 | 14 |
| 371 | Sb 60 | −0.0022 −0.0199 0.0000 | 2.57 | 16.959 | 13 |
| 372 | Sb 60 | −0.0050 −0.0071 −0.0180 | 2.83 | 19.546 | 14 |
| 373 | Sb 61 | −0.0200 0.0000 −0.0000 | 7.24 | 17.034 | 13 |
| 374 | Sb 61 | −0.0022 −0.0199 0.0000 | 7.36 | 20.896 | 14 |
| 375 | Sb 61 | −0.0050 −0.0071 −0.0180 | 4.41 | 22.224 | 14 |
| 376 | Sb 62 | −0.0200 0.0000 −0.0000 | 3.88 | 17.633 | 14 |
| 377 | Sb 62 | −0.0022 −0.0199 0.0000 | 2.86 | 16.709 | 13 |
| 378 | Sb 62 | −0.0050 −0.0071 −0.0180 | 3.92 | 14.702 | 15 |
| 379 | Sb 63 | −0.0200 0.0000 −0.0000 | 3.18 | 17.355 | 14 |
| 380 | Sb 63 | −0.0022 −0.0199 0.0000 | 4.54 | 17.183 | 15 |
| 381 | Sb 63 | −0.0050 −0.0071 −0.0180 | 2.89 | 14.806 | 14 |
| 382 | Sb 64 | −0.0200 0.0000 −0.0000 | 3.85 | 20.015 | 13 |
| 383 | Sb 64 | −0.0022 −0.0199 0.0000 | 3.80 | 22.324 | 13 |
| 384 | Sb 64 | −0.0050 −0.0071 −0.0180 | 2.68 | 12.792 | 13 |

## The run that the report quotes

```
DAV:   7    -0.933343716888E+03   -0.44179E-03   -0.35907E-03  1456   0.581E-01    0.582E-02
DAV:   8    -0.933343755203E+03   -0.38315E-04   -0.11984E-03  1440   0.278E-01    0.214E-02
DAV:   9    -0.933343815554E+03   -0.60351E-04   -0.48134E-04  1304   0.160E-01    0.148E-02
DAV:  10    -0.933343837572E+03   -0.22018E-04   -0.19992E-04  1072   0.816E-02    0.110E-02
DAV:  11    -0.933343833892E+03    0.36796E-05   -0.88221E-05   912   0.675E-02    0.565E-03
DAV:  12    -0.933343842435E+03   -0.85434E-05   -0.37457E-05   784   0.486E-02    0.468E-03
DAV:  13    -0.933343842835E+03   -0.39994E-06   -0.17367E-05   736   0.359E-02
   1 F= -.93334384E+03 E0= -.93334384E+03  d E =-.849891E-15
```

```
  FREE ENERGIE OF THE ION-ELECTRON SYSTEM (eV)
  ---------------------------------------------------
  free  energy   TOTEN  =      -933.34384284 eV

  energy  without entropy=     -933.34384284  energy(sigma->0) =     -933.34384284
 POSITION                                       TOTAL-FORCE (eV/Angst)
 -----------------------------------------------------------------------------------
      9.16956      5.47966      6.28505        -0.013018      0.036981      0.081111
     11.58112      5.06169      6.67679         0.033883     -0.026741     -0.033860
      4.94628      3.88423      9.33551         0.029394     -0.023280     -0.092963
      3.92837      2.74599      6.81890         0.060258      0.095474      0.070005
     10.01327     11.82871      5.31564        -0.038575      0.016835      0.048181
      9.06557     10.63316      2.43524         0.032626      0.049407     -0.059493
     11.82737      9.71843      4.99049         0.027351     -0.423124     -0.046218
     10.95115      8.54004      2.17099         0.012072     -0.004842     -0.017698
      7.81293     10.02300      6.48817         0.066477     -0.003555      0.003477
      8.16038      8.23788      2.49895        -0.031910     -0.047918      0.047364
      8.75493      6.07753      3.91746        -0.073570      0.031412     -0.031966
     11.26100      7.12157      4.69553        -0.013419     -0.044490      0.044951
      4.19229      8.04841      3.97027        -0.027813      0.031403      0.053904
      5.00333      9.78913      6.15529         0.034233     -0.024866     -0.008131
      6.91283      5.73353      8.19497         0.025021     -0.028670     -0.005206
      3.75246      4.64543      4.05784        -0.037064      0.016401      0.011398
     12.02655      4.05276      8.88935         0.042145      0.004367     -0.005473
      6.91921      7.53272      5.92496        -0.034892     -0.100763     -0.067518
      6.30052      6.12291      3.36900        -0.008251     -0.034095      0.053726
      7.57203      2.96223      0.44200        -0.124816      0.052805      0.043331
      9.96268      2.65603      0.95932        -0.017210     -0.074597     -0.084723
      3.33581      1.80823      3.70035         0.050639      0.013393     -0.025448
      3.71359     10.26502      1.21266         0.013386      0.031214      0.039126
     11.58520     13.52083     10.92903        -0.025123     -0.018974     -0.017860
      9.52802      3.14161      7.88441         0.002825      0.054723     -0.056492
      4.23363     11.71384     10.59435         0.007332      0.006823     -0.065093
      3.06522     10.59518      7.79819         0.011284      0.006035      0.014051
      6.29422      7.66160      0.95411         0.092214      0.107656     -0.023542
      9.76788     10.58537      7.97399        -0.047861     -0.031443      0.016092
     10.86061      8.65270      9.06022         0.022211      0.053208     -0.008752
     12.96434      9.23676     10.39500        -0.070336     -0.048736      0.019731
      6.15837      9.53545     10.67015         0.017501      0.063395     -0.013700
      3.58987      6.94058      1.45043        -0.007995     -0.010170     -0.018653
      5.66411      3.02675      2.36577        -0.066576     -0.049624     -0.085847
      5.77964      6.60965     10.31029        -0.035703     -0.018912      0.004601
     10.45925      1.90052      3.22056         0.021837      0.046181     -0.011209
      5.75804      5.16583      0.56249        -0.022326     -0.169406      0.004226
      7.99368      8.34165      8.87841        -0.040068     -0.007901      0.017086
      3.27103      8.75553      2.35015        -0.010707      0.009303     -0.011700
      4.37331      6.20676      3.15862         0.001563     -0.012524     -0.022873
     12.07948     11.65107      5.19205         0.108552      0.089847      0.089812
      7.17684      9.47672      1.23613         0.027387     -0.069556      0.161161
      3.14041      8.10030      5.62840        -0.091886      0.188490     -0.104260
     10.58440      5.29312      4.81213         0.000643      0.061336     -0.110323
      6.53994      4.78659     10.00474        -0.009630      0.064637      0.005192
      3.87674      4.55180      7.60922        -0.084160     -0.009915      0.097530
      9.76105      9.03678      3.58972         0.006506      0.035695      0.012523
     10.16787      4.95723      8.12864         0.003352     -0.010195      0.008905
      7.30017      5.68685      5.25395         0.074676      0.020323     -0.080422
      6.59189      9.31948      5.07745         0.006716      0.099317      0.017746
      9.25143      8.72700      7.40835        -0.027094      0.017940     -0.043188
     13.60251     13.65776     10.93155        -0.002583     -0.056651      0.071260
      9.02423     12.16148      6.95914         0.038325     -0.028936      0.058585
      1.55600      5.82139      0.69022         0.007686     -0.001319      0.008862
     12.19230      7.41211     10.15979         0.001687      0.038111     -0.027018
      4.82326      3.02705      4.17857        -0.023164     -0.025320      0.030570
      2.35155      2.29343      1.84709        -0.128609      0.024158      0.099657
     11.45812     10.58398      9.36061         0.031827     -0.023851      0.021720
      8.61119      2.66909      2.47372         0.080922     -0.028223      0.007322
      5.02510     10.86685      7.86454        -0.060565     -0.031727     -0.020871
      5.57722      3.21629      0.42143         0.186898      0.129619     -0.111548
      7.70434     10.91598     10.85123         0.017898     -0.024301      0.052931
      7.61020      6.33325      1.94553        -0.009745      0.049685     -0.025866
      6.18238      7.54771      8.56790        -0.012659     -0.031548      0.021775
 -----------------------------------------------------------------------------------
    total drift:                                0.004180      0.015116      0.019852
```

## Frequencies at the wave vectors that the supercell holds, in THz

Further known sources of error: the mesh of k-points or wave vectors.
